# An interface by DFT for S1: MgTiH2N

Its self-consistent runs, the preliminary ones and those for corrections included. Energies and band edges depend on the cutoff and k-points, and different programs and functionals share no zero
| Program | Functional | Cutoff (eV) | Cell | Å³/atom | k-points | Energy (eV) | Pressure (GPa) | Largest force (eV/Å) |
| --- | --- | --- | --- | --- | --- | --- | --- | --- |
| Our DFT code | r2scan | 500 | Mg12Ti12N12H24 | 8.869 | 8 | −58223.45897 | 1.060 | 0.0708 |
| Our DFT code | r2scan | 500 | Mg12Ti12N12H24 | 8.999 | 31 | −58223.47359 | −0.003 | 0.0012 |
| Our DFT code | r2scan | 500 | Mg12Ti12N12H24 | 8.999 | 56 | −58223.47448 | −0.003 | 0.0013 |
| Our DFT code | r2scan | 500 | Ti2 | 17.094 | 30 | −5008.74308 | 1.546 | 0.0000 |
| Our DFT code | r2scan | 500 | Ti2 | 17.304 | 198 | −5008.74028 | −0.001 | 0.0000 |
| Our DFT code | r2scan | 500 | Ti2 | 17.305 | 448 | −5008.74013 | −0.001 | 0.0000 |
| Our DFT code | r2scan | 500 | H24Mg12N12Ti12 | 14.077 | 25 | −58223.14457 | −0.064 | 0.0931 |
| Our DFT code | r2scan | 500 | H24Mg12N12Ti12 | 14.077 | 61 | −58223.14641 | −0.065 | 0.0927 |
| Our DFT code | r2scan | 500 | Mg12Ti12N12H24 | 8.999 | 182 | −58223.47399 | 0.008 | 0.0117 |
| Our DFT code | r2scan | 500 | H24Mg12N12Ti12 | 14.077 | 25 | −58223.15019 | −0.056 | 0.0170 |
| Our DFT code | r2scan | 500 | Ti6 | 32.704 | 21 | −15024.16627 | −0.284 | 0.0022 |
| Our DFT code | r2scan | 500 | Ti6 | 32.704 | 40 | −15024.16708 | −0.290 | 0.0045 |
| Our DFT code | r2scan | 500 | Ti2 | 17.305 | 320 | −5008.73975 | 0.022 | 0.0000 |
| Our DFT code | r2scan | 500 | Ti6 | 34.715 | 19 | −15024.00438 | −2.374 | 0.0047 |
| Our DFT code | r2scan | 500 | H24Mg12N12Ti30 | 14.701 | 7 | −103298.30505 | −0.599 | 0.0670 |
| Our DFT code | r2scan | 500 | H24Mg12N12Ti30 | 14.701 | 12 | −103298.29978 | −0.596 | 0.0685 |
| Our DFT code | r2scan | 500 | H24Mg12N12Ti12 | 19.111 | 41 | −58223.15233 | −0.042 | 0.0182 |
| Our DFT code | r2scan | 500 | Ti18 | 63.703 | 12 | −45072.02982 | −1.298 | 0.0033 |
| Our DFT code | r2scan | 500 | Ti18 | 63.703 | 7 | −45072.06244 | −1.263 | 0.0245 |
| Our DFT code | r2scan | 500 | Ti18 | 63.703 | 7 | −45072.05711 | −1.306 | 0.0105 |
| Our DFT code | r2scan | 500 | Ti6 | 34.715 | 19 | −15024.00438 | −2.374 | 0.0048 |
| Our DFT code | r2scan | 500 | H24Mg12N12Ti30 | 14.758 | 20 | −103297.86338 | −1.139 | 0.0468 |
| Our DFT code | r2scan | 500 | H24Mg12N12Ti30 | 14.758 | 41 | −103297.86085 | −1.140 | 0.0484 |
| Our DFT code | r2scan | 500 | H24Mg12N12Ti12 | 19.185 | 41 | −58223.15239 | −0.042 | 0.0182 |
| Our DFT code | r2scan | 500 | Ti18 | 63.949 | 12 | −45072.02988 | −1.293 | 0.0034 |
| Our DFT code | r2scan | 500 | Ti18 | 63.949 | 20 | −45072.07015 | −1.192 | 0.0290 |
| Our DFT code | r2scan | 500 | Ti18 | 63.949 | 7 | −45072.05718 | −1.300 | 0.0107 |
